# A molecule's splitting by DFT for S1: CsNa5O3

Its self-consistent runs, the preliminary ones and those for corrections included. Energies and band edges depend on the cutoff and k-points, and different programs and functionals share no zero. A gap that is reported also takes in k-points off these meshes
| Program | Functional | Cutoff (eV) | Cell | Å³/atom | k-points | Energy (eV) | Band edges on its mesh (eV) | Pressure (GPa) | Largest force (eV/Å) |
| --- | --- | --- | --- | --- | --- | --- | --- | --- | --- |
| Our DFT code | r2scan | 500 | Cs2Na10O6 | 15.853 | 10 | −29677.45998 | 4.9284 7.4447 | 0.928 | 0.0290 |
| Our DFT code | r2scan | 500 | Cs2Na10O6 | 15.853 | 10 | −29677.46026 | 4.9274 7.4453 | 0.956 | 0.0057 |
| Our DFT code | r2scan | 500 | Cs2Na10O6 | 15.853 | 25 | −29677.46047 | 4.9273 7.4453 | 0.956 | 0.0062 |
| Our DFT code | r2scan | 500 | Cs2O6Na10 | 27.182 | 6 | −29677.39269 | 2.2079 3.1782 | 0.078 | 0.0014 |
| Our DFT code | r2scan | 500 | C1H4 | 390.000 | 1 | −316.69578 | −9.7368 0.0065 | −0.000 | 0.0019 |
| Our DFT code | r2scan | 500 | Cs4O12Na20C1H4 | 23.867 | 5 | −59670.86622 | 2.1234 2.7205 | 0.550 | 0.3029 |
| Our DFT code | r2scan | 500 | Cs4O12Na20 | 27.182 | 3 | −59354.78242 | 2.2130 3.2211 | 0.077 | 0.0035 |
| Our DFT code | r2scan | 500 | Cs4O12Na20C1H4 | 23.867 | 5 | −59670.88284 | 2.0421 2.8389 | 0.550 | 0.0683 |
| Our DFT code | r2scan | 500 | Cs4O12Na20C1H4 | 23.867 | 5 | −59670.88350 | 2.0572 2.8319 | 0.543 | 0.0385 |
| Our DFT code | r2scan | 500 | Cs4O12Na20C1H4 | 23.867 | 5 | −59670.92692 | 1.9965 2.6788 | 0.577 | 0.7331 |
| Our DFT code | r2scan | 500 | Cs4O12Na20C1H4 | 23.867 | 5 | −59671.48721 | 2.3645 3.1519 | 0.070 | 0.1148 |
| Our DFT code | r2scan | 500 | Cs4O12Na20C1H4 | 23.867 | 5 | −59671.48583 | 2.4138 3.0635 | 0.078 | 0.1538 |
| Our DFT code | r2scan | 500 | Cs4O12Na20C1H4 | 23.867 | 5 | −59671.48999 | 2.4125 3.0757 | 0.067 | 0.1502 |
| Our DFT code | r2scan | 500 | Cs4O12Na20C1H4 | 23.867 | 5 | −59671.49328 | 2.4162 3.0840 | 0.066 | 0.1625 |
| Our DFT code | r2scan | 500 | Cs4O12Na20C1H4 | 23.867 | 5 | −59671.49782 | 2.4179 3.0980 | 0.068 | 0.1657 |
| Our DFT code | r2scan | 500 | Cs4O12Na20C1H4 | 23.867 | 5 | −59671.50395 | 2.4217 3.1089 | 0.060 | 0.1654 |
| Our DFT code | r2scan | 500 | Cs4O12Na20C1H4 | 23.867 | 5 | −59671.51150 | 2.4231 3.1254 | 0.055 | 0.1615 |
| Our DFT code | r2scan | 500 | Cs4O12Na20C1H4 | 23.867 | 5 | −59671.52044 | 2.4247 3.1440 | 0.040 | 0.1657 |
| Our DFT code | r2scan | 500 | Cs4O12Na20C1H4 | 23.867 | 5 | −59671.53003 | 2.4154 3.1934 | 0.034 | 0.1499 |
| Our DFT code | r2scan | 500 | Cs4O12Na20C1H4 | 23.867 | 5 | −59671.53976 | 2.4086 3.2313 | 0.039 | 0.1367 |
| Our DFT code | r2scan | 500 | Cs4O12Na20C1H4 | 23.867 | 5 | −59671.54968 | 2.3934 3.2859 | 0.057 | 0.1168 |
| Our DFT code | r2scan | 500 | Cs4O12Na20C1H4 | 23.867 | 5 | −59671.55634 | 2.3740 3.3520 | 0.066 | 0.0955 |
| Our DFT code | r2scan | 500 | Cs4O12Na20C1H4 | 23.867 | 5 | −59671.55615 | 2.3509 3.3567 | 0.090 | 0.1378 |
| Our DFT code | r2scan | 500 | Cs4O12Na20C1H4 | 23.867 | 5 | −59671.54823 | 2.3422 3.3484 | 0.124 | 0.1588 |
| Our DFT code | r2scan | 500 | Cs4O12Na20C1H4 | 23.867 | 5 | −59671.49974 | 2.4141 3.1353 | 0.050 | 0.1279 |
| Our DFT code | r2scan | 500 | Cs4O12Na20C1H4 | 23.867 | 5 | −59671.48780 | 2.4052 3.1875 | 0.079 | 0.0988 |
| Our DFT code | r2scan | 500 | Cs4O12Na20C1H4 | 23.867 | 5 | −59671.51817 | 2.4126 3.1930 | 0.054 | 0.0867 |
| Our DFT code | r2scan | 500 | Cs4O12Na20C1H4 | 23.867 | 4 | −59671.52229 | 2.4061 3.2483 | 0.078 | 0.0820 |
| Our DFT code | r2scan | 500 | Cs4O12Na20C1H4 | 23.867 | 4 | −59671.54827 | 2.3422 3.3484 | 0.124 | 0.1563 |
| Our DFT code | r2scan | 500 | Cs4O12Na20C1H4 | 23.867 | 4 | −59671.56088 | 2.3627 3.3572 | 0.107 | 0.0045 |
| Our DFT code | r2scan | 500 | Cs4O12Na20C1H4 | 23.867 | 4 | −59671.57367 | 1.8098 2.5348 | 0.379 | 0.0192 |
| Our DFT code | r2scan | 500 | Cs4O12Na20C1H4 | 23.867 | 13 | −59670.88793 | 2.0825 2.8220 | 0.543 | 0.0385 |
| Our DFT code | r2scan | 500 | Cs4O12Na20 | 27.182 | 6 | −59354.78710 | 2.2042 3.2095 | 0.078 | 0.0024 |
| Our DFT code | r2scan | 500 | Cs4O12Na20C1H4 | 23.867 | 9 | −59671.56575 | 2.3553 3.3460 | 0.108 | 0.0039 |
| Our DFT code | r2scan | 500 | Cs4O12Na20C1H4 | 23.867 | 9 | −59671.57695 | 1.8859 2.5256 | 0.380 | 0.0187 |
